# A search under pressure: CaAlSClO

DFT here is VASP in r²SCAN+rVV10.

S4 at 15 GPa, as DFT relaxed it:
Pmmn (origin choice 1); a 3.201, b 3.482, c 12.832, α 90.0, β 90.0, γ 90.0
Ca 2a 0.000 0.000 0.316
Al 2b 0.000 0.500 0.064
S 2a 0.000 0.000 0.806
Cl 2a 0.000 0.000 0.575
O 2a 0.500 0.500 0.969
Ca has 8 S/Cl at 2.75–2.83 Å; Al has 6 S/O at 1.79–2.32 Å.

VASP's OSZICAR for S4 at 15 GPa, and the stress from its OUTCAR, to which the script adds a correction for the finite basis (the Pulay stress):
       N       E                     dE             d eps       ncg     rms          rms(c)
DAV:   1    -0.994872836441E+02   -0.99487E+02   -0.24479E+00  4648   0.131E+01    0.314E+00
DAV:   2    -0.994788066362E+02    0.84770E-02   -0.10107E-01  5080   0.333E+00    0.205E+00
DAV:   3    -0.994757252041E+02    0.30814E-02   -0.17594E-02  4976   0.104E+00    0.131E+00
DAV:   4    -0.994760123274E+02   -0.28712E-03   -0.28808E-03  5056   0.482E-01    0.906E-02
DAV:   5    -0.994759898282E+02    0.22499E-04   -0.27331E-04  5008   0.143E-01    0.638E-02
DAV:   6    -0.994759916230E+02   -0.17948E-05   -0.89774E-05  4760   0.640E-02    0.405E-02
DAV:   7    -0.994759912323E+02    0.39069E-06   -0.18673E-05  4488   0.422E-02
   1 F= -.99475991E+02 E0= -.99475991E+02  d E =-.668826E-12
  in kB     146.88586   148.06388   148.71291     0.00000     0.00000     0.00000
  external pressure =      147.89 kB  Pullay stress =        0.00 kB

P1 at 15 GPa, as DFT relaxed it:
Pbcm; a 5.490, b 10.278, c 5.298, α 90.0, β 90.0, γ 90.0
Ca 4d 0.618 0.622 0.750
Al 4d 0.019 0.829 0.750
S 4d 0.593 0.359 0.750
Cl 4d 0.868 0.026 0.750
O 4c 0.119 0.250 0.500
Ca has 8 S/Cl/O at 2.36–2.99 Å; Al has 4 S/Cl/O at 1.73–2.19 Å.

VASP's OSZICAR for P1 at 15 GPa, and the stress from its OUTCAR, to which the script adds a correction for the finite basis (the Pulay stress):
       N       E                     dE             d eps       ncg     rms          rms(c)
DAV:   1    -0.199768406971E+03   -0.19977E+03   -0.44862E+00  4880   0.120E+01    0.404E+00
DAV:   2    -0.199779118396E+03   -0.10711E-01   -0.26742E-01  5736   0.388E+00    0.323E+00
DAV:   3    -0.199777695804E+03    0.14226E-02   -0.32849E-02  5848   0.105E+00    0.216E+00
DAV:   4    -0.199777649422E+03    0.46382E-04   -0.53883E-03  5504   0.636E-01    0.159E-01
DAV:   5    -0.199777643500E+03    0.59222E-05   -0.93457E-04  5360   0.229E-01    0.101E-01
DAV:   6    -0.199777574663E+03    0.68837E-04   -0.49068E-04  5224   0.146E-01    0.688E-02
DAV:   7    -0.199777594247E+03   -0.19584E-04   -0.14532E-04  5024   0.936E-02    0.610E-02
DAV:   8    -0.199777576411E+03    0.17835E-04   -0.37062E-05  4776   0.252E-02    0.197E-02
DAV:   9    -0.199777578232E+03   -0.18207E-05   -0.86232E-06  3632   0.319E-02
   1 F= -.19977758E+03 E0= -.19977758E+03  d E =-.129611E-11
  in kB     147.83195   147.67479   148.05348     0.00000     0.00000     0.00000
  external pressure =      147.85 kB  Pullay stress =        0.00 kB

P2 at 15 GPa, as DFT relaxed it:
P-1; a 5.258, b 5.462, c 10.304, α 90.8, β 92.3, γ 95.9
Ca 2i 0.303 0.646 0.386
Ca 2i 0.776 0.634 0.112
Al 2i 0.317 0.022 0.179
Al 2i 0.848 0.002 0.348
S 2i 0.716 0.594 0.850
S 2i 0.742 0.843 0.535
Cl 2i 0.211 0.601 0.654
Cl 2i 0.236 0.861 0.979
O 2i 0.431 0.108 0.747
O 2i 0.052 0.864 0.246
Ca has 9 S/Cl/O at 2.24–3.08 Å; Al has 4 or 5 S/Cl/O at 1.72–2.50 Å.

VASP's OSZICAR for P2 at 15 GPa, and the stress from its OUTCAR, to which the script adds a correction for the finite basis (the Pulay stress):
       N       E                     dE             d eps       ncg     rms          rms(c)
DAV:   1    -0.198892157295E+03   -0.19889E+03   -0.45779E+00  8184   0.125E+01    0.399E+00
DAV:   2    -0.198903008554E+03   -0.10851E-01   -0.27470E-01  9712   0.393E+00    0.318E+00
DAV:   3    -0.198901186953E+03    0.18216E-02   -0.29963E-02  9840   0.101E+00    0.211E+00
DAV:   4    -0.198901354911E+03   -0.16796E-03   -0.59389E-03  9424   0.629E-01    0.136E-01
DAV:   5    -0.198901356641E+03   -0.17302E-05   -0.11105E-03  8848   0.241E-01    0.105E-01
DAV:   6    -0.198901303513E+03    0.53128E-04   -0.30612E-04  8976   0.117E-01    0.677E-02
DAV:   7    -0.198901316544E+03   -0.13031E-04   -0.59299E-05  8152   0.643E-02    0.555E-02
DAV:   8    -0.198901300667E+03    0.15878E-04   -0.16608E-05  5920   0.231E-02    0.155E-02
DAV:   9    -0.198901301591E+03   -0.92397E-06   -0.70761E-06  5048   0.402E-02
   1 F= -.19890130E+03 E0= -.19890130E+03  d E =-.125647E-41
  in kB     148.96397   148.89309   148.82150     0.04770    -0.02609     0.01173
  external pressure =      148.89 kB  Pullay stress =        0.00 kB

Al2O3 at 15 GPa, as DFT relaxed it:
R-3c; a 4.671, b 4.671, c 12.728, α 90.0, β 90.0, γ 120.0
Al 12c 0.333 0.667 0.315
O 18e 0.360 0.333 0.083
Al has 6 O at 1.82–1.93 Å.

VASP's OSZICAR for Al2O3 at 15 GPa, and the stress from its OUTCAR, to which the script adds a correction for the finite basis (the Pulay stress):
       N       E                     dE             d eps       ncg     rms          rms(c)
DAV:   1    -0.949342646331E+02   -0.94934E+02   -0.14751E+00 13656   0.106E+01    0.215E+00
DAV:   2    -0.949168433320E+02    0.17421E-01   -0.93320E-02 17352   0.314E+00    0.219E+00
DAV:   3    -0.949149910449E+02    0.18523E-02   -0.16284E-02 17336   0.927E-01    0.121E+00
DAV:   4    -0.949156497505E+02   -0.65871E-03   -0.30904E-03 16800   0.729E-01    0.498E-01
DAV:   5    -0.949153121724E+02    0.33758E-03   -0.98969E-04 17144   0.243E-01    0.583E-02
DAV:   6    -0.949153061018E+02    0.60706E-05   -0.10783E-04 17336   0.927E-02    0.441E-02
DAV:   7    -0.949153017152E+02    0.43866E-05   -0.18062E-06 10128   0.183E-02    0.327E-03
DAV:   8    -0.949153013558E+02    0.35940E-06   -0.60821E-07  8200   0.856E-03
   1 F= -.94915301E+02 E0= -.94915301E+02  d E =-.671445E-30
  in kB     147.60186   147.60186   147.33855     0.00000     0.00000     0.00000
  external pressure =      147.51 kB  Pullay stress =        0.00 kB

CaS at 15 GPa, as DFT relaxed it:
Fm-3m; a 5.364, b 5.364, c 5.364, α 90.0, β 90.0, γ 90.0
Ca 4b 0.500 0.000 0.000
S 4a 0.000 0.000 0.000
Ca has 6 S at 2.68 Å.

VASP's OSZICAR for CaS at 15 GPa, and the stress from its OUTCAR, to which the script adds a correction for the finite basis (the Pulay stress):
       N       E                     dE             d eps       ncg     rms          rms(c)
DAV:   1    -0.242104964574E+02   -0.24210E+02   -0.40460E-01  1904   0.309E+00    0.124E+00
DAV:   2    -0.242104862337E+02    0.10224E-04   -0.10292E-02  2688   0.450E-01    0.863E-01
DAV:   3    -0.242107033262E+02   -0.21709E-03   -0.16660E-03  2640   0.174E-01    0.612E-02
DAV:   4    -0.242106756300E+02    0.27696E-04   -0.17658E-04  2544   0.443E-02    0.669E-02
DAV:   5    -0.242106768544E+02   -0.12245E-05   -0.90637E-06  2416   0.153E-02    0.960E-03
DAV:   6    -0.242106769826E+02   -0.12812E-06   -0.10683E-06  2624   0.755E-03
   1 F= -.24210677E+02 E0= -.24210677E+02  d E =-.210994E-32
  in kB     148.69636   148.69636   148.69636     0.00000    -0.00000    -0.00000
  external pressure =      148.70 kB  Pullay stress =        0.00 kB

CaCl2 at 15 GPa, as DFT relaxed it:
Pnma; a 6.804, b 3.958, c 8.156, α 90.0, β 90.0, γ 90.0
Ca 4c 0.247 0.750 0.373
Cl 4c 0.853 0.750 0.433
Cl 4c 0.026 0.250 0.169
Ca has 9 Cl at 2.60–2.99 Å.

VASP's OSZICAR for CaCl2 at 15 GPa, and the stress from its OUTCAR, to which the script adds a correction for the finite basis (the Pulay stress):
       N       E                     dE             d eps       ncg     rms          rms(c)
DAV:   1    -0.124142567414E+03   -0.12414E+03   -0.58757E+00  4800   0.156E+01    0.498E+00
DAV:   2    -0.123932802860E+03    0.20976E+00   -0.48955E-01  5152   0.607E+00    0.141E+00
DAV:   3    -0.123882771547E+03    0.50031E-01   -0.19374E-01  4768   0.211E+00    0.133E+00
DAV:   4    -0.123883331093E+03   -0.55955E-03   -0.19303E-02  5328   0.978E-01    0.446E-01
DAV:   5    -0.123882469498E+03    0.86160E-03   -0.81095E-03  5256   0.489E-01    0.952E-02
DAV:   6    -0.123882491554E+03   -0.22056E-04   -0.65365E-04  5016   0.208E-01    0.770E-02
DAV:   7    -0.123882490196E+03    0.13577E-05   -0.87850E-05  5448   0.561E-02    0.136E-02
DAV:   8    -0.123882486737E+03    0.34592E-05   -0.38947E-06  2886   0.185E-02
   1 F= -.12388249E+03 E0= -.12388249E+03  d E =-.742820E-29
  in kB     148.21810   147.73245   148.19090     0.00000     0.00000     0.00000
  external pressure =      148.05 kB  Pullay stress =        0.00 kB

CaAl2S4 at 15 GPa, as DFT relaxed it:
Pnma; a 10.511, b 3.435, c 12.243, α 90.0, β 90.0, γ 90.0
Ca 4c 0.239 0.750 0.832
Al 4c 0.084 0.750 0.097
Al 4c 0.058 0.750 0.611
S 4c 0.378 0.750 0.472
S 4c 0.296 0.750 0.158
S 4c 0.091 0.750 0.427
S 4c 0.971 0.750 0.785
Ca has 8 S at 2.71–2.88 Å; Al has 6 S at 2.28–2.37 Å.

VASP's OSZICAR for CaAl2S4 at 15 GPa, and the stress from its OUTCAR, to which the script adds a correction for the finite basis (the Pulay stress):
       N       E                     dE             d eps       ncg     rms          rms(c)
DAV:   1    -0.268011270346E+03   -0.26801E+03   -0.67329E+00  4480   0.911E+00    0.505E+00
DAV:   2    -0.268040461382E+03   -0.29191E-01   -0.52139E-01  6680   0.377E+00    0.453E+00
DAV:   3    -0.268036420975E+03    0.40404E-02   -0.35704E-02  5904   0.768E-01    0.317E+00
DAV:   4    -0.268038068041E+03   -0.16471E-02   -0.18212E-02  6040   0.506E-01    0.298E-01
DAV:   5    -0.268037678736E+03    0.38930E-03   -0.23079E-03  5680   0.228E-01    0.109E-01
DAV:   6    -0.268037780904E+03   -0.10217E-03   -0.25610E-04  6056   0.620E-02    0.928E-02
DAV:   7    -0.268037760395E+03    0.20509E-04   -0.14300E-05  3344   0.169E-02    0.360E-02
DAV:   8    -0.268037750808E+03    0.95876E-05   -0.52199E-06  3320   0.202E-02    0.753E-03
DAV:   9    -0.268037750790E+03    0.17881E-07   -0.33174E-06  2904   0.133E-02
   1 F= -.26803775E+03 E0= -.26803775E+03  d E =-.146849E-28
  in kB     150.05745   140.42518   150.54146     0.00000     0.00000     0.00000
  external pressure =      147.01 kB  Pullay stress =        0.00 kB
